# The study of a defect in HSE06 for F1-1: Al5Bi2Cl21

Its self-consistent runs, the preliminary ones and those for corrections included. Energies and band edges depend on the cutoff and k-points, and different programs and functionals share no zero. A gap that is reported also takes in k-points off these meshes
| Program | Functional | Cutoff (eV) | Cell | Å³/atom | k-points | Energy (eV) | Band edges on its mesh (eV) | Pressure (GPa) | Largest force (eV/Å) |
| --- | --- | --- | --- | --- | --- | --- | --- | --- | --- |
| Our DFT code | r2scan+rvv10 | 500 | Bi4Al10Cl42 | 24.699 | 6 | −100600.69389 | 2.0645 6.1260 | 0.099 | 0.0342 |
| Our DFT code | r2scan+rvv10 | 500 | Bi4Al10Cl42 | 24.735 | 6 | −100600.69558 | 2.0519 6.1182 | 0.000 | 0.0029 |
| Our DFT code | r2scan+rvv10 | 500 | Bi4Al10Cl42 | 24.735 | 18 | −100600.69562 | 2.0452 6.0983 | 0.000 | 0.0029 |
| Our DFT code | r2scan (the frozen core as stored) | 500 | Bi4Al10Cl42 | 24.735 | 6 | −100644.81059 | 2.0485 6.1384 | 0.621 | 0.0494 |
| Our DFT code | r2scan (the frozen core as stored) | 500 | Bi4Al10Cl42 | 24.735 | 18 | −100644.81063 | 2.0419 6.1188 | 0.621 | 0.0494 |
| Our DFT code | r2scan (the frozen core as stored) | 500 | Bi4Al10Cl42 | 24.735 | 18 | −100644.81063 | 2.0419 6.1188 |  |  |
| Our DFT code | hse06 (the frozen core as stored) | 500 | Bi4Al10Cl42 | 24.735 | 3 | −100423.90568 | 1.5872 6.2805 |  |  |
| Our DFT code | r2scan (the frozen core as stored) | 500 | Bi4Al10Cl42 | 24.735 | 10 | −100644.81064 | 2.0438 6.1254 | 0.621 | 0.0494 |
| VASP | r2scan | 330 | Bi4Al10Cl42 | 24.735 | 10 | −643.37890 |  | 0.428 | 0.0662 |
| VASP | r2scan+rvv10 | 330 | Bi4Al10Cl42 | 24.735 | 10 | −632.97074 |  | −0.214 | 0.0309 |
| Our DFT code | r2scan | 500 | Bi4Al10Cl42 | 24.735 | 6 | −100644.96897 | 2.0560 6.1460 | 0.699 | 0.0317 |
| Our DFT code | r2scan | 500 | Bi4Al10Cl42 | 24.735 | 18 | −100644.96900 | 2.0494 6.1263 | 0.699 | 0.0317 |
| Our DFT code | r2scan | 500 | Bi4Al10Cl42 | 24.735 | 6 | −100644.96897 | 2.0560 6.1460 |  |  |

Its other runs
| Program | Run | Functional | Cutoff or basis | Atoms | k-mesh | Charge | Energy (eV) | Levels round the gap (eV) |
| --- | --- | --- | --- | --- | --- | --- | --- | --- |
| VASP | supercell | pbesol | 300 eV | 56 | one point |  | −218.49695 | 0.881 0.918 4.604 4.733 |
| VASP | supercell | pbesol | 300 eV | 57 | one point | -1 | −217.98776 | 1.113 1.247 4.677 4.820 |
| VASP | supercell | pbesol | 300 eV | 57 | one point | -1 | −217.27855 | 1.337 1.736 4.669 4.761 |
| VASP | supercell | pbesol | 300 eV | 57 | one point | +1 | −221.55853 | 1.005 1.081 3.202 4.657 |
| VASP | supercell | pbesol | 300 eV | 57 | one point | +1 | −220.81293 | 1.051 1.108 3.267 4.362 |
| VASP | supercell | pbesol | 300 eV | 57 | one point | +1 | −221.52572 | 1.020 1.117 3.219 4.665 |
| VASP | supercell | pbesol | 300 eV | 57 | one point | +1 | −221.52819 | 1.017 1.121 3.249 4.665 |
| VASP | supercell | pbesol | 300 eV | 57 | one point | +1 | −221.29600 | 1.009 1.112 3.185 4.324 |
| VASP | supercell | pbesol | 300 eV | 57 | one point |  | −219.40600 | 1.020 1.114 4.628 4.856; 0.972 1.027 1.858 4.651 |
| VASP | supercell | pbesol | 300 eV | 57 | one point |  | −219.29992 | 1.001 1.597 4.697 4.788; 0.967 1.009 2.359 4.700 |
| VASP | supercell | r2scan+rvv10 | 330 eV | 56 | one point |  | −632.98834 | 0.602 0.639 4.779 4.883 |
| VASP | supercell | r2scan+rvv10 | 330 eV | 57 | one point | -1 | −636.58555 | 0.826 0.975 4.822 4.979 |
| VASP | supercell | r2scan+rvv10 | 330 eV | 57 | one point | +1 | −639.67970 | 0.711 0.791 3.122 4.798 |
| VASP | supercell | r2scan+rvv10 | 330 eV | 57 | one point |  | −637.85596 | 0.725 0.743 4.787 5.008; 0.686 0.745 2.063 4.823 |
| VASP | supercell | pbesol | 300 eV | 56 | one point |  | −218.49580 | 0.881 0.917 4.608 4.734 |
| VASP | supercell | hse06 | 330 eV | 57 | one point | +1 | −253.04313 | 0.257 0.339 3.539 4.954 |
| VASP | supercell | hse06 | 330 eV | 56 | one point |  | −249.92372 | 0.152 0.188 4.939 5.056 |
| VASP | supercell | hse06 | 330 eV | 57 | one point |  | −251.10865 | 0.234 0.285 4.933 5.187; 0.227 0.288 2.398 4.964 |
| VASP | supercell | hse06 | 330 eV | 57 | one point | -1 | −249.87284 | 0.319 0.382 4.996 5.113 |
